# Ordering by a cluster expansion and Monte Carlo: MnVFeCl8

DFT here is VASP in r²SCAN+rVV10.

## The cells

The lattice of MnVFeCl8 (F3), in its primitive cell (Å, degrees and fractional coordinates), with the shared sites' fillings V 0.333, Mn 0.333, Fe 0.333
P-1; a 6.148, b 6.765, c 13.989, α 90.9, β 102.7, γ 116.8
Cl 0.327 0.105 0.345
Cl 0.197 0.388 0.150
Cl 0.803 0.612 0.850
Cl 0.337 0.027 0.789
Cl 0.930 0.239 0.475
Cl 0.199 0.474 0.715
Cl 0.801 0.526 0.285
Cl 0.663 0.973 0.211
Cl 0.538 0.349 0.584
Cl 0.462 0.651 0.416
Cl 0.437 0.734 0.966
Cl 0.938 0.142 0.907
Cl 0.673 0.895 0.655
Cl 0.070 0.761 0.525
Cl 0.563 0.266 0.034
Cl 0.062 0.858 0.093
V/Mn/Fe 0.553 0.802 0.801
V/Mn/Fe 0.447 0.198 0.199
V/Mn/Fe 0.820 0.069 0.070
V/Mn/Fe 0.692 0.441 0.441
V/Mn/Fe 0.180 0.931 0.930
V/Mn/Fe 0.308 0.559 0.559

The last line of VASP's OSZICAR on the fine mesh, in eV for the primitive cell
F3-1, 22 atoms: 1 F= -.21830664E+03 E0= -.21830664E+03  d E =-.101031E-09  mag=    24.0000
F3-11, 44 atoms: 1 F= -.43654380E+03 E0= -.43654380E+03  d E =-.277708E-08  mag=    47.9604
O3, 22 atoms: 1 F= -.21826304E+03 E0= -.21826304E+03  d E =-.123329E-31  mag=    23.9996
O4, 44 atoms: 1 F= -.43626487E+03 E0= -.43626487E+03  d E =-.846041E-08  mag=    46.0004
O5, 22 atoms: 1 F= -.21812595E+03 E0= -.21812589E+03  d E =-.126364E-03  mag=    22.0033
O6, 22 atoms: 1 F= -.21809579E+03 E0= -.21809579E+03  d E =-.263454E-11  mag=    22.0007
O7, 22 atoms: 1 F= -.21808165E+03 E0= -.21808165E+03  d E =-.233055E-07  mag=    22.0024
O8, 22 atoms: 1 F= -.21792945E+03 E0= -.21792945E+03  d E =-.383826E-09  mag=    22.0000
O9, 22 atoms: 1 F= -.21792941E+03 E0= -.21792941E+03  d E =-.182953E-11  mag=    21.9982
O10, 22 atoms: 1 F= -.21791909E+03 E0= -.21791909E+03  d E =-.194110E-07  mag=    22.0002
O11, 22 atoms: 1 F= -.21768565E+03 E0= -.21768565E+03  d E =-.892655E-06  mag=    21.9999

Orderings in DFT, in meV per atom from the lowest. Those without an earlier name are named O with their rank
| Ordering | Atoms | Space group | Volume (Å³/atom) | Gap in r²SCAN+rVV10 (eV) | DFT | Predicted with it left out |
| --- | --- | --- | --- | --- | --- | --- |
| F3-1 | 22 | P-1 | 22.82 | 0.238 | 0.00 | 8.72 |
| F3-11 | 44 | P1 | 22.81 | 0.224 | 1.58 | 1.77 |
| O3 | 22 | P1 | 22.84 | 0.492 | 1.98 | 6.31 |
| O4 | 44 | P1 | 22.52 | 0.219 | 7.92 | 4.34 |
| O5 | 22 | P1 | 22.50 | 0.077 | 8.22 | 8.98 |
| O6 | 22 | P1 | 22.47 | 0.273 | 9.58 | 11.51 |
| O7 | 22 | P1 | 22.51 | 0.203 | 10.23 | 9.21 |
| O8 | 22 | P1 | 22.59 | 0.230 | 17.15 | 18.85 |
| O9 | 22 | P1 | 22.67 | 0.273 | 17.15 | 10.41 |
| O10 | 22 | P1 | 22.60 | 0.195 | 17.62 | 19.70 |
| O11 | 22 | P1 | 22.59 | 0.163 | 28.23 | 20.41 |

## The lowest new orderings as DFT relaxed them

O3: a 6.202, b 6.769, c 13.936, α 91.1, β 103.0, γ 117.1
Cl 0.332 0.106 0.346
Cl 0.218 0.390 0.158
Cl 0.783 0.603 0.843
Cl 0.342 0.015 0.782
Cl 0.935 0.237 0.477
Cl 0.200 0.473 0.713
Cl 0.801 0.519 0.288
Cl 0.658 0.977 0.218
Cl 0.539 0.342 0.582
Cl 0.460 0.648 0.419
Cl 0.430 0.718 0.961
Cl 0.931 0.139 0.901
Cl 0.667 0.885 0.654
Cl 0.064 0.752 0.523
Cl 0.571 0.275 0.040
Cl 0.069 0.854 0.099
Fe 0.553 0.800 0.804
Fe 0.448 0.193 0.196
Mn 0.820 0.064 0.071
V 0.691 0.438 0.443
Mn 0.180 0.929 0.929
V 0.306 0.553 0.557
Energy 1.98 meV per atom.

O4: a 6.790, b 10.930, c 13.882, α 75.3, β 89.2, γ 83.9
Cl 0.451 0.443 0.345
Cl 0.277 0.331 0.158
Cl 0.225 0.167 0.844
Cl 0.708 0.271 0.779
Cl 0.153 0.610 0.476
Cl 0.507 0.005 0.712
Cl 0.984 0.498 0.284
Cl 0.794 0.231 0.216
Cl 0.347 0.303 0.586
Cl 0.159 0.198 0.416
Cl 0.391 0.874 0.963
Cl 0.414 0.441 0.902
Cl 0.026 0.061 0.663
Cl 0.353 0.900 0.523
Cl 0.090 0.632 0.037
Cl 0.100 0.053 0.096
V 0.211 0.973 0.804
V 0.272 0.530 0.191
Fe 0.080 0.844 0.074
Fe 0.161 0.408 0.440
Mn 0.402 0.659 0.928
Mn 0.344 0.098 0.560
Cl 0.964 0.932 0.343
Cl 0.776 0.824 0.151
Cl 0.721 0.670 0.844
Cl 0.209 0.768 0.780
Cl 0.676 0.105 0.471
Cl 0.016 0.506 0.714
Cl 0.492 0.993 0.285
Cl 0.280 0.739 0.213
Cl 0.854 0.805 0.581
Cl 0.648 0.700 0.417
Cl 0.904 0.376 0.961
Cl 0.913 0.938 0.908
Cl 0.545 0.566 0.653
Cl 0.849 0.396 0.521
Cl 0.603 0.123 0.037
Cl 0.578 0.559 0.099
Fe 0.719 0.475 0.803
Fe 0.802 0.020 0.192
Mn 0.595 0.336 0.073
V 0.658 0.913 0.437
Mn 0.906 0.163 0.927
V 0.844 0.598 0.559
Energy 7.92 meV per atom.

O5: a 6.060, b 6.751, c 13.885, α 91.0, β 102.1, γ 116.1
Cl 0.321 0.097 0.343
Cl 0.204 0.405 0.154
Cl 0.793 0.612 0.843
Cl 0.345 0.013 0.780
Cl 0.924 0.232 0.475
Cl 0.190 0.458 0.711
Cl 0.792 0.514 0.285
Cl 0.672 0.977 0.212
Cl 0.530 0.335 0.581
Cl 0.458 0.640 0.417
Cl 0.447 0.734 0.967
Cl 0.948 0.158 0.914
Cl 0.666 0.875 0.654
Cl 0.071 0.746 0.522
Cl 0.575 0.273 0.039
Cl 0.059 0.853 0.098
Mn 0.562 0.805 0.809
Fe 0.416 0.187 0.192
Fe 0.845 0.083 0.079
V 0.688 0.426 0.435
Mn 0.188 0.937 0.930
V 0.306 0.553 0.564
Energy 8.22 meV per atom.

O6: a 6.142, b 6.786, c 13.826, α 91.5, β 102.6, γ 117.3
Cl 0.332 0.108 0.345
Cl 0.218 0.390 0.159
Cl 0.801 0.605 0.846
Cl 0.339 0.033 0.786
Cl 0.942 0.252 0.475
Cl 0.193 0.475 0.715
Cl 0.802 0.517 0.286
Cl 0.667 0.981 0.220
Cl 0.551 0.335 0.582
Cl 0.460 0.644 0.418
Cl 0.422 0.715 0.964
Cl 0.938 0.129 0.903
Cl 0.668 0.881 0.656
Cl 0.054 0.769 0.521
Cl 0.553 0.257 0.033
Cl 0.069 0.849 0.095
Fe 0.536 0.805 0.808
V 0.442 0.185 0.194
Mn 0.826 0.064 0.072
V 0.695 0.445 0.444
Fe 0.177 0.910 0.922
Mn 0.313 0.563 0.563
Energy 9.58 meV per atom.

O7: a 6.090, b 6.738, c 13.862, α 91.5, β 102.1, γ 116.0
Cl 0.303 0.082 0.339
Cl 0.210 0.384 0.156
Cl 0.814 0.611 0.846
Cl 0.348 0.043 0.788
Cl 0.931 0.250 0.478
Cl 0.207 0.482 0.716
Cl 0.786 0.501 0.287
Cl 0.662 0.971 0.217
Cl 0.541 0.356 0.584
Cl 0.458 0.645 0.415
Cl 0.431 0.717 0.963
Cl 0.942 0.134 0.904
Cl 0.677 0.891 0.657
Cl 0.093 0.777 0.528
Cl 0.550 0.255 0.035
Cl 0.068 0.843 0.093
Fe 0.550 0.816 0.807
V 0.430 0.174 0.196
Mn 0.823 0.060 0.070
Mn 0.684 0.437 0.440
Fe 0.182 0.912 0.922
V 0.307 0.571 0.563
Energy 10.23 meV per atom.

O8: a 6.101, b 6.745, c 14.023, α 91.4, β 103.3, γ 116.5
Cl 0.322 0.088 0.344
Cl 0.193 0.384 0.150
Cl 0.793 0.610 0.846
Cl 0.342 0.020 0.787
Cl 0.928 0.234 0.475
Cl 0.190 0.470 0.728
Cl 0.822 0.527 0.282
Cl 0.676 0.971 0.209
Cl 0.526 0.353 0.581
Cl 0.473 0.652 0.406
Cl 0.450 0.731 0.971
Cl 0.922 0.141 0.911
Cl 0.655 0.874 0.657
Cl 0.077 0.746 0.527
Cl 0.581 0.273 0.040
Cl 0.063 0.862 0.097
V 0.536 0.788 0.805
Fe 0.460 0.203 0.206
V 0.823 0.069 0.072
Fe 0.676 0.428 0.425
Mn 0.184 0.936 0.933
Mn 0.306 0.553 0.553
Energy 17.15 meV per atom.

O9: a 6.047, b 6.764, c 14.176, α 91.2, β 102.9, γ 116.9
Cl 0.335 0.109 0.352
Cl 0.179 0.381 0.143
Cl 0.802 0.611 0.845
Cl 0.337 0.016 0.793
Cl 0.936 0.247 0.477
Cl 0.194 0.470 0.727
Cl 0.825 0.528 0.292
Cl 0.668 0.954 0.203
Cl 0.534 0.357 0.582
Cl 0.487 0.664 0.412
Cl 0.429 0.715 0.964
Cl 0.928 0.126 0.904
Cl 0.662 0.883 0.659
Cl 0.073 0.756 0.532
Cl 0.571 0.267 0.028
Cl 0.053 0.849 0.085
V 0.543 0.790 0.807
Mn 0.451 0.199 0.198
Fe 0.803 0.062 0.068
V 0.682 0.441 0.436
Fe 0.192 0.926 0.937
Mn 0.311 0.563 0.560
Energy 17.15 meV per atom.

O10: a 6.050, b 6.730, c 13.951, α 91.0, β 102.3, γ 115.4
Cl 0.310 0.078 0.337
Cl 0.183 0.371 0.152
Cl 0.786 0.604 0.845
Cl 0.351 0.022 0.783
Cl 0.927 0.252 0.474
Cl 0.182 0.462 0.717
Cl 0.781 0.502 0.284
Cl 0.672 0.972 0.211
Cl 0.540 0.349 0.583
Cl 0.468 0.640 0.414
Cl 0.453 0.738 0.975
Cl 0.939 0.150 0.917
Cl 0.699 0.900 0.652
Cl 0.094 0.779 0.526
Cl 0.570 0.269 0.043
Cl 0.058 0.852 0.099
Fe 0.537 0.782 0.785
V 0.430 0.178 0.198
V 0.812 0.058 0.067
Mn 0.703 0.451 0.445
Mn 0.173 0.923 0.923
Fe 0.328 0.583 0.574
Energy 17.62 meV per atom.

O11: a 6.032, b 6.790, c 14.091, α 91.3, β 102.6, γ 117.0
Cl 0.340 0.115 0.354
Cl 0.178 0.378 0.141
Cl 0.804 0.611 0.848
Cl 0.324 0.017 0.791
Cl 0.924 0.245 0.474
Cl 0.171 0.460 0.720
Cl 0.833 0.542 0.281
Cl 0.669 0.961 0.201
Cl 0.528 0.342 0.598
Cl 0.477 0.639 0.421
Cl 0.430 0.730 0.964
Cl 0.936 0.132 0.907
Cl 0.681 0.903 0.655
Cl 0.072 0.752 0.530
Cl 0.558 0.252 0.025
Cl 0.054 0.851 0.084
Fe 0.534 0.785 0.790
Mn 0.468 0.211 0.206
V 0.814 0.060 0.065
Mn 0.700 0.441 0.444
V 0.177 0.925 0.930
Fe 0.325 0.559 0.576
Energy 28.23 meV per atom.

## Every temperature

Canonical Monte Carlo (mchammer), cooling 16 boxes of 12×6×4 cells with 1728 shared sites, for about 56 kept sweeps at each temperature. Energies are from the lowest ordering in DFT, and ± is the standard error over the boxes. Vibrations are left out. The random limit, as the mean of 60 random fillings of one box, has 15.79 meV per atom (its height over that ordering's fitted energy varies by ± 4.34 over refits), and an entropy of 0.2996 k per atom, from which the rest is integrated. Its error grows on cooling, and can take it below zero
| T (K) | Energy (meV/atom) | Heat capacity (k per shared site) | Entropy (k/atom) | Free energy (meV/atom) |
| --- | --- | --- | --- | --- |
| 40000 | 15.52 ± 0.01 | 0.000 ± 0.000 | 0.2996 | −1017.12 |
| 16000 | 15.20 ± 0.02 | 0.001 ± 0.000 | 0.2994 | −397.63 |
| 9000 | 14.80 ± 0.02 | 0.004 ± 0.000 | 0.2990 | −217.11 |
| 6000 | 14.29 ± 0.01 | 0.009 ± 0.001 | 0.2982 | −139.89 |
| 4000 | 13.64 ± 0.01 | 0.022 ± 0.002 | 0.2966 | −88.61 |
| 3000 | 13.00 ± 0.01 | 0.036 ± 0.002 | 0.2945 | −63.12 |
| 2400 | 12.34 ± 0.01 | 0.056 ± 0.003 | 0.2916 | −47.96 |
| 2000 | 11.73 ± 0.01 | 0.077 ± 0.004 | 0.2884 | −37.96 |
| 1700 | 11.09 ± 0.01 | 0.096 ± 0.004 | 0.2843 | −30.56 |
| 1450 | 10.40 ± 0.01 | 0.140 ± 0.009 | 0.2792 | −24.48 |
| 1200 | 9.44 ± 0.01 | 0.193 ± 0.010 | 0.2707 | −18.55 |
| 1050 | 8.70 ± 0.02 | 0.241 ± 0.013 | 0.2630 | −15.10 |
| 900 | 7.71 ± 0.02 | 0.290 ± 0.017 | 0.2511 | −11.77 |
| 780 | 6.71 ± 0.01 | 0.365 ± 0.019 | 0.2373 | −9.24 |
| 680 | 5.72 ± 0.01 | 0.448 ± 0.018 | 0.2215 | −7.26 |
| 652 | 5.41 ± 0.01 | 0.442 ± 0.024 | 0.2160 | −6.73 |
| 626 | 5.10 ± 0.01 | 0.436 ± 0.020 | 0.2105 | −6.25 |
| 600 | 4.80 ± 0.01 | 0.476 ± 0.019 | 0.2048 | −5.79 |
| 574 | 4.49 ± 0.01 | 0.526 ± 0.022 | 0.1985 | −5.33 |
| 548 | 4.17 ± 0.01 | 0.503 ± 0.032 | 0.1920 | −4.90 |
| 520 | 3.85 ± 0.01 | 0.478 ± 0.021 | 0.1851 | −4.44 |
| 495 | 3.53 ± 0.01 | 0.493 ± 0.021 | 0.1778 | −4.05 |
| 469 | 3.25 ± 0.01 | 0.500 ± 0.032 | 0.1709 | −3.66 |
| 450 | 2.99 ± 0.02 | 0.456 ± 0.026 | 0.1643 | −3.39 |
| 417 | 2.59 ± 0.01 | 0.444 ± 0.038 | 0.1537 | −2.93 |
| 390 | 2.30 ± 0.02 | 0.429 ± 0.044 | 0.1453 | −2.58 |
| 340 | 1.79 ± 0.02 | 0.279 ± 0.032 | 0.1290 | −1.99 |
| 300 | 1.47 ± 0.02 | 0.205 ± 0.016 | 0.1175 | −1.56 |
| 260 | 1.21 ± 0.01 | 0.190 ± 0.014 | 0.1065 | −1.18 |
| 225 | 0.98 ± 0.01 | 0.205 ± 0.025 | 0.0955 | −0.87 |
| 195 | 0.77 ± 0.01 | 0.216 ± 0.024 | 0.0841 | −0.64 |
| 170 | 0.62 ± 0.01 | 0.232 ± 0.034 | 0.0740 | −0.47 |
| 145 | 0.48 ± 0.01 | 0.190 ± 0.046 | 0.0638 | −0.32 |
| 125 | 0.37 ± 0.01 | 0.125 ± 0.017 | 0.0544 | −0.22 |
| 105 | 0.28 ± 0.01 | 0.096 ± 0.016 | 0.0452 | −0.13 |
| 90 | 0.22 ± 0.01 | 0.061 ± 0.010 | 0.0381 | −0.08 |
| 75 | 0.18 ± 0.01 | 0.039 ± 0.006 | 0.0319 | −0.03 |
| 62 | 0.15 ± 0.01 | 0.028 ± 0.005 | 0.0276 | 0.00 |
| 50 | 0.13 ± 0.01 | 0.016 ± 0.004 | 0.0239 | 0.03 |
| 40 | 0.12 ± 0.01 | 0.012 ± 0.002 | 0.0212 | 0.05 |

Order of V/Mn/Fe in those boxes. α is the Warren–Cowley parameter of a shell, with its number of neighbours: negative where unlike neighbours are commoner than by chance. The strongest wave's share of the occupations' variance, and the correlation beyond a quarter of the box along each axis (a root mean square), are near 0 without long-range order. Both leave out the order that comes from each element's preference for kinds of site, which the next table has, so they are also 0 in a crystal that is fully ordered in that way
| T (K) | α at 3.44 Å (0.667) | α at 3.49 Å (0.333) | α at 3.51 Å (0.333) | α at 3.57 Å (0.667) | α at 3.58 Å (0.667) | Strongest wave | Far along a | Far along b | Far along c |
| --- | --- | --- | --- | --- | --- | --- | --- | --- | --- |
| 40000 | −0.008 | 0.002 | 0.001 | 0.000 | −0.001 | 0.013 | 0.02 | 0.02 | 0.02 |
| 16000 | −0.006 | −0.002 | −0.006 | −0.004 | −0.009 | 0.013 | 0.02 | 0.02 | 0.02 |
| 9000 | −0.008 | 0.004 | −0.006 | −0.007 | −0.008 | 0.013 | 0.02 | 0.02 | 0.02 |
| 6000 | −0.014 | 0.006 | 0.004 | −0.011 | −0.011 | 0.013 | 0.02 | 0.02 | 0.02 |
| 4000 | −0.023 | 0.017 | −0.003 | −0.026 | −0.008 | 0.013 | 0.02 | 0.02 | 0.02 |
| 3000 | −0.030 | 0.014 | 0.007 | −0.030 | −0.026 | 0.013 | 0.02 | 0.02 | 0.02 |
| 2400 | −0.038 | 0.027 | 0.011 | −0.039 | −0.035 | 0.013 | 0.02 | 0.02 | 0.02 |
| 2000 | −0.039 | 0.036 | 0.011 | −0.047 | −0.042 | 0.013 | 0.02 | 0.02 | 0.02 |
| 1700 | −0.048 | 0.038 | 0.021 | −0.057 | −0.059 | 0.013 | 0.02 | 0.02 | 0.02 |
| 1450 | −0.051 | 0.060 | 0.029 | −0.071 | −0.069 | 0.013 | 0.02 | 0.02 | 0.02 |
| 1200 | −0.054 | 0.080 | 0.037 | −0.098 | −0.092 | 0.013 | 0.02 | 0.02 | 0.02 |
| 1050 | −0.056 | 0.087 | 0.039 | −0.122 | −0.116 | 0.013 | 0.02 | 0.02 | 0.02 |
| 900 | −0.056 | 0.102 | 0.049 | −0.160 | −0.150 | 0.012 | 0.02 | 0.02 | 0.02 |
| 780 | −0.061 | 0.128 | 0.051 | −0.198 | −0.189 | 0.012 | 0.02 | 0.02 | 0.02 |
| 680 | −0.059 | 0.142 | 0.057 | −0.248 | −0.234 | 0.012 | 0.02 | 0.02 | 0.02 |
| 652 | −0.061 | 0.146 | 0.056 | −0.265 | −0.251 | 0.012 | 0.02 | 0.02 | 0.02 |
| 626 | −0.065 | 0.157 | 0.060 | −0.281 | −0.266 | 0.012 | 0.02 | 0.02 | 0.02 |
| 600 | −0.066 | 0.163 | 0.059 | −0.297 | −0.279 | 0.012 | 0.02 | 0.02 | 0.02 |
| 574 | −0.065 | 0.166 | 0.061 | −0.313 | −0.299 | 0.012 | 0.02 | 0.02 | 0.02 |
| 548 | −0.072 | 0.176 | 0.068 | −0.331 | −0.316 | 0.012 | 0.02 | 0.02 | 0.02 |
| 520 | −0.079 | 0.187 | 0.066 | −0.347 | −0.334 | 0.012 | 0.02 | 0.02 | 0.02 |
| 495 | −0.083 | 0.196 | 0.067 | −0.366 | −0.352 | 0.011 | 0.02 | 0.02 | 0.02 |
| 469 | −0.093 | 0.208 | 0.075 | −0.381 | −0.368 | 0.011 | 0.02 | 0.02 | 0.02 |
| 450 | −0.099 | 0.221 | 0.078 | −0.396 | −0.383 | 0.011 | 0.02 | 0.02 | 0.02 |
| 417 | −0.111 | 0.243 | 0.089 | −0.418 | −0.407 | 0.011 | 0.02 | 0.02 | 0.02 |
| 390 | −0.128 | 0.255 | 0.094 | −0.435 | −0.424 | 0.011 | 0.02 | 0.02 | 0.02 |
| 340 | −0.165 | 0.300 | 0.105 | −0.460 | −0.451 | 0.011 | 0.02 | 0.02 | 0.02 |
| 300 | −0.202 | 0.333 | 0.138 | −0.474 | −0.468 | 0.011 | 0.02 | 0.02 | 0.02 |
| 260 | −0.246 | 0.377 | 0.160 | −0.482 | −0.477 | 0.012 | 0.02 | 0.02 | 0.02 |
| 225 | −0.288 | 0.431 | 0.181 | −0.488 | −0.485 | 0.012 | 0.02 | 0.02 | 0.02 |
| 195 | −0.338 | 0.483 | 0.230 | −0.493 | −0.490 | 0.012 | 0.02 | 0.02 | 0.02 |
| 170 | −0.379 | 0.537 | 0.281 | −0.494 | −0.492 | 0.012 | 0.02 | 0.02 | 0.02 |
| 145 | −0.417 | 0.605 | 0.320 | −0.495 | −0.493 | 0.013 | 0.02 | 0.02 | 0.02 |
| 125 | −0.444 | 0.662 | 0.372 | −0.496 | −0.495 | 0.013 | 0.02 | 0.02 | 0.02 |
| 105 | −0.468 | 0.708 | 0.398 | −0.497 | −0.497 | 0.013 | 0.02 | 0.02 | 0.03 |
| 90 | −0.481 | 0.755 | 0.447 | −0.498 | −0.498 | 0.013 | 0.02 | 0.02 | 0.02 |
| 75 | −0.490 | 0.796 | 0.489 | −0.499 | −0.498 | 0.012 | 0.02 | 0.02 | 0.02 |
| 62 | −0.494 | 0.822 | 0.508 | −0.499 | −0.499 | 0.013 | 0.02 | 0.02 | 0.02 |
| 50 | −0.498 | 0.850 | 0.528 | −0.499 | −0.498 | 0.014 | 0.02 | 0.02 | 0.02 |
| 40 | −0.499 | 0.874 | 0.537 | −0.499 | −0.498 | 0.013 | 0.01 | 0.02 | 0.02 |

The three sizes side by side, as 4×4×2 / 6×6×4 / 12×6×4 cells, with about 2667 / 176 / 56 kept sweeps at each temperature. A larger box whose energy stays above a smaller one's may have fallen out of equilibrium, and its entropy is then too high
| T (K) | Energy (meV/atom) | Heat capacity (k per shared site) | Strongest wave of V/Mn/Fe |
| --- | --- | --- | --- |
| 40000 | 15.51 / 15.52 / 15.52 | 0.00 / 0.00 / 0.00 | 0.10 / 0.03 / 0.01 |
| 16000 | 15.14 / 15.21 / 15.20 | 0.00 / 0.00 / 0.00 | 0.10 / 0.03 / 0.01 |
| 9000 | 14.75 / 14.76 / 14.80 | 0.00 / 0.00 / 0.00 | 0.10 / 0.03 / 0.01 |
| 6000 | 14.27 / 14.31 / 14.29 | 0.01 / 0.01 / 0.01 | 0.10 / 0.03 / 0.01 |
| 4000 | 13.60 / 13.63 / 13.64 | 0.02 / 0.02 / 0.02 | 0.10 / 0.03 / 0.01 |
| 3000 | 12.95 / 12.99 / 13.00 | 0.04 / 0.04 / 0.04 | 0.09 / 0.03 / 0.01 |
| 2400 | 12.30 / 12.33 / 12.34 | 0.06 / 0.05 / 0.06 | 0.09 / 0.03 / 0.01 |
| 2000 | 11.68 / 11.75 / 11.73 | 0.08 / 0.08 / 0.08 | 0.09 / 0.02 / 0.01 |
| 1700 | 11.07 / 11.10 / 11.09 | 0.10 / 0.10 / 0.10 | 0.09 / 0.02 / 0.01 |
| 1450 | 10.36 / 10.39 / 10.40 | 0.14 / 0.14 / 0.14 | 0.09 / 0.02 / 0.01 |
| 1200 | 9.38 / 9.42 / 9.44 | 0.19 / 0.20 / 0.19 | 0.09 / 0.02 / 0.01 |
| 1050 | 8.62 / 8.68 / 8.70 | 0.24 / 0.26 / 0.24 | 0.09 / 0.02 / 0.01 |
| 900 | 7.67 / 7.71 / 7.71 | 0.31 / 0.31 / 0.29 | 0.09 / 0.02 / 0.01 |
| 780 | 6.65 / 6.71 / 6.71 | 0.39 / 0.39 / 0.37 | 0.08 / 0.02 / 0.01 |
| 680 | 5.67 / 5.70 / 5.72 | 0.46 / 0.44 / 0.45 | 0.08 / 0.02 / 0.01 |
| 652 | 5.34 / 5.40 / 5.41 | 0.46 / 0.47 / 0.44 | 0.08 / 0.02 / 0.01 |
| 626 | 5.07 / 5.10 / 5.10 | 0.49 / 0.49 / 0.44 | 0.08 / 0.02 / 0.01 |
| 600 | 4.74 / 4.81 / 4.80 | 0.52 / 0.49 / 0.48 | 0.08 / 0.02 / 0.01 |
| 574 | 4.45 / 4.48 / 4.49 | 0.51 / 0.50 / 0.53 | 0.08 / 0.02 / 0.01 |
| 548 | 4.10 / 4.19 / 4.17 | 0.49 / 0.50 / 0.50 | 0.08 / 0.02 / 0.01 |
| 520 | 3.75 / 3.83 / 3.85 | 0.53 / 0.50 / 0.48 | 0.07 / 0.02 / 0.01 |
| 495 | 3.43 / 3.53 / 3.53 | 0.51 / 0.53 / 0.49 | 0.07 / 0.02 / 0.01 |
| 469 | 3.11 / 3.20 / 3.25 | 0.52 / 0.52 / 0.50 | 0.07 / 0.02 / 0.01 |
| 450 | 2.90 / 2.96 / 2.99 | 0.51 / 0.48 / 0.46 | 0.07 / 0.02 / 0.01 |
| 417 | 2.51 / 2.60 / 2.59 | 0.49 / 0.47 / 0.44 | 0.07 / 0.02 / 0.01 |
| 390 | 2.22 / 2.31 / 2.30 | 0.46 / 0.46 / 0.43 | 0.07 / 0.02 / 0.01 |
| 340 | 1.70 / 1.74 / 1.79 | 0.40 / 0.34 / 0.28 | 0.07 / 0.02 / 0.01 |
| 300 | 1.33 / 1.42 / 1.47 | 0.33 / 0.28 / 0.21 | 0.07 / 0.02 / 0.01 |
| 260 | 1.02 / 1.09 / 1.21 | 0.28 / 0.28 / 0.19 | 0.07 / 0.02 / 0.01 |
| 225 | 0.80 / 0.88 / 0.98 | 0.21 / 0.20 / 0.20 | 0.07 / 0.02 / 0.01 |
| 195 | 0.66 / 0.69 / 0.77 | 0.21 / 0.21 / 0.22 | 0.07 / 0.02 / 0.01 |
| 170 | 0.53 / 0.56 / 0.62 | 0.22 / 0.21 / 0.23 | 0.07 / 0.02 / 0.01 |
| 145 | 0.39 / 0.42 / 0.48 | 0.22 / 0.20 / 0.19 | 0.07 / 0.02 / 0.01 |
| 125 | 0.29 / 0.32 / 0.37 | 0.19 / 0.19 / 0.13 | 0.06 / 0.02 / 0.01 |
| 105 | 0.21 / 0.22 / 0.28 | 0.16 / 0.11 / 0.10 | 0.06 / 0.02 / 0.01 |
| 90 | 0.16 / 0.17 / 0.22 | 0.14 / 0.10 / 0.06 | 0.06 / 0.02 / 0.01 |
| 75 | 0.12 / 0.13 / 0.18 | 0.10 / 0.04 / 0.04 | 0.05 / 0.02 / 0.01 |
| 62 | 0.08 / 0.11 / 0.15 | 0.10 / 0.03 / 0.03 | 0.04 / 0.02 / 0.01 |
| 50 | 0.05 / 0.09 / 0.13 | 0.07 / 0.02 / 0.02 | 0.03 / 0.02 / 0.01 |
| 40 | 0.03 / 0.07 / 0.12 | 0.09 / 0.01 / 0.01 | 0.01 / 0.02 / 0.01 |
